# Powder patterns and thermal motion: Cs6KTlZn6Au4Cl24, polymorph S7

DFT here is VASP in r²SCAN+rVV10.

The nominal charges in Cs6KTlZn6Au4Cl24 are Cs +1, K +1, Tl +1, Zn +2, Au +1 and Cl -1.

Conventional cell of polymorph S7 at 300 K, from DFT's static cell and the learned potential's expansion by zero-point and thermal motion together
| Space group | a (Å) | b | c | α (°) | β | γ |
| --- | --- | --- | --- | --- | --- | --- |
| P1 | 9.642 | 9.795 | 14.345 | 83.1 | 76.3 | 88.7 |

Its highest X-ray peaks from 2θ = 3.1° to 70°, simulated for a wavelength of 1.5406 Å and lines 0.12° wide, each given by the reflection that adds the most at its top, and how far the learned potential's own cell would shift that
| h k l | d (Å) | 2θ (°) | Peak's height (highest = 100) | Shift in 2θ (°) |
| --- | --- | --- | --- | --- |
| 0 0 1 | 13.841 | 6.38 | 100 | −0.02 |
| 1 0 0 | 9.370 | 9.43 | 26 | −0.02 |
| 2 1 2 | 4.107 | 21.62 | 31 | 0.03 |
| 3 1 1 | 3.070 | 29.06 | 50 | −0.03 |
| 1 2 4 | 3.031 | 29.45 | 38 | 0.10 |
| −2 1 3 | 2.895 | 30.86 | 26 | −0.05 |

Mean square displacements in S7 at 300 K, in the learned potential (Å²)
| Cl | K | Zn | Cs | Au | Tl |
| --- | --- | --- | --- | --- | --- |
| 0.0464 | 0.0579 | 0.0362 | 0.0455 | 0.0416 | 0.0641 |

Limits and warnings
Texture, absorption, anomalous scattering and diffuse scattering are left out.
In S7 61% of the rms force at 600 K isn't harmonic, so its values at that temperature and above are rough.
For K in S7 62% of the rms force isn't harmonic at 300 K, so that element's motion is rough from there.
No separate long-range electric term is added to the phonons, so the splitting of longitudinal from transverse optical modes is missing at Γ and rough near it.




Further known sources of error: the form of the fit or interpolation.